# Thermoelectric transport: K2Ca2Ge3F18, polymorph S49

The nominal charges in K2Ca2Ge3F18 are K +1, Ca +2, Ge +4 and F -1.

Seebeck coefficient from the bands alone at 300 K, by net doping, for S49 with a gap of 12.70 eV, in μV/K (VASP, r²SCAN without spin–orbit coupling; BoltzTraP2; ± is the largest change with a tenth of the k-points left out)
| State | Carriers | 10¹⁸ per cm³ | 10¹⁹ | 10²⁰ | 10¹⁹, with the rate following the density of states |
| --- | --- | --- | --- | --- | --- |
| S49 | electrons | −447 | −253 ± 1 | −92 | −207 |

Flat bands
The holes of S49 have a mass over 30, so a band's Seebeck coefficient doesn't apply to them.

No power factor or zT
Neither is given for holes and electrons, since their scattering wasn't calculated.
